# Phonons of S3 in DFT: Nb5Ag3Cl28

Calculated with VASP (r²SCAN+rVV10) and phonopy.

## The displacements

| Run | Atom | Displacement (Å) | Energy above the undisplaced cell (meV) | Restoring force over displacement (eV/Å²) | Electronic steps |
| --- | --- | --- | --- | --- | --- |
| 1 | Cl 1 | 0.0112 −0.0166 0.0000 | 0.50 | 3.746 | 11 |
| 2 | Cl 1 | 0.0113 0.0165 −0.0000 | 0.65 | 2.063 | 11 |
| 3 | Cl 1 | 0.0000 0.0021 0.0199 | 2.27 | 10.243 | 11 |
| 4 | Cl 3 | 0.0112 −0.0166 0.0000 | 0.79 | 6.065 | 11 |
| 5 | Cl 3 | 0.0113 0.0165 −0.0000 | 1.97 | 7.993 | 11 |
| 6 | Cl 3 | 0.0000 0.0021 0.0199 | 0.56 | 2.092 | 11 |
| 7 | Cl 5 | 0.0112 −0.0166 0.0000 | 1.26 | 5.481 | 11 |
| 8 | Cl 5 | 0.0113 0.0165 −0.0000 | 2.68 | 14.821 | 13 |
| 9 | Cl 5 | 0.0000 0.0021 0.0199 | 0.29 | 1.904 | 11 |
| 10 | Cl 7 | 0.0112 −0.0166 0.0000 | 1.37 | 6.488 | 11 |
| 11 | Cl 7 | 0.0113 0.0165 −0.0000 | 0.32 | 2.855 | 11 |
| 12 | Cl 7 | 0.0000 0.0021 0.0199 | 1.46 | 5.169 | 11 |
| 13 | Cl 9 | 0.0112 −0.0166 0.0000 | 0.94 | 4.278 | 11 |
| 14 | Cl 9 | 0.0113 0.0165 −0.0000 | 0.64 | 4.532 | 11 |
| 15 | Cl 9 | 0.0000 0.0021 0.0199 | 1.49 | 8.510 | 11 |
| 16 | Cl 11 | 0.0112 −0.0166 0.0000 | 0.51 | 3.591 | 11 |
| 17 | Cl 11 | 0.0113 0.0165 −0.0000 | 0.87 | 3.408 | 11 |
| 18 | Cl 11 | 0.0000 0.0021 0.0199 | 1.67 | 7.683 | 13 |
| 19 | Cl 13 | 0.0112 −0.0166 0.0000 | 1.25 | 5.475 | 11 |
| 20 | Cl 13 | 0.0113 0.0165 −0.0000 | 3.13 | 17.010 | 11 |
| 21 | Cl 13 | 0.0000 0.0021 0.0199 | 0.34 | 1.610 | 11 |
| 22 | Cl 15 | 0.0112 −0.0166 0.0000 | 0.89 | 4.690 | 11 |
| 23 | Cl 15 | 0.0113 0.0165 −0.0000 | 1.32 | 6.058 | 11 |
| 24 | Cl 15 | 0.0000 0.0021 0.0199 | 1.28 | 7.011 | 11 |
| 25 | Cl 17 | 0.0112 −0.0166 0.0000 | 0.92 | 5.498 | 11 |
| 26 | Cl 17 | 0.0113 0.0165 −0.0000 | 3.51 | 16.086 | 11 |
| 27 | Cl 17 | 0.0000 0.0021 0.0199 | 0.36 | 1.659 | 11 |
| 28 | Cl 19 | 0.0112 −0.0166 0.0000 | 1.53 | 3.794 | 11 |
| 29 | Cl 19 | 0.0113 0.0165 −0.0000 | −0.16 | 2.146 | 11 |
| 30 | Cl 19 | 0.0000 0.0021 0.0199 | 1.64 | 9.440 | 11 |
| 31 | Cl 21 | 0.0112 −0.0166 0.0000 | 0.68 | 4.786 | 11 |
| 32 | Cl 21 | 0.0113 0.0165 −0.0000 | 1.84 | 7.893 | 11 |
| 33 | Cl 21 | 0.0000 0.0021 0.0199 | 0.69 | 2.513 | 11 |
| 34 | Cl 23 | 0.0112 −0.0166 0.0000 | 0.87 | 4.705 | 11 |
| 35 | Cl 23 | 0.0113 0.0165 −0.0000 | 0.60 | 2.105 | 11 |
| 36 | Cl 23 | 0.0000 0.0021 0.0199 | 1.89 | 9.941 | 11 |
| 37 | Cl 25 | 0.0112 −0.0166 0.0000 | 0.57 | 3.504 | 11 |
| 38 | Cl 25 | 0.0113 0.0165 −0.0000 | 0.35 | 1.785 | 11 |
| 39 | Cl 25 | 0.0000 0.0021 0.0199 | 2.76 | 12.368 | 11 |
| 40 | Cl 27 | 0.0112 −0.0166 0.0000 | 0.92 | 3.283 | 11 |
| 41 | Cl 27 | 0.0113 0.0165 −0.0000 | 0.52 | 2.957 | 11 |
| 42 | Cl 27 | 0.0000 0.0021 0.0199 | 2.14 | 11.770 | 11 |
| 43 | Cl 29 | 0.0112 −0.0166 0.0000 | 1.64 | 7.209 | 11 |
| 44 | Cl 29 | 0.0113 0.0165 −0.0000 | 0.55 | 2.576 | 11 |
| 45 | Cl 29 | 0.0000 0.0021 0.0199 | 1.23 | 5.152 | 11 |
| 46 | Cl 31 | 0.0112 −0.0166 0.0000 | 1.67 | 10.016 | 11 |
| 47 | Cl 31 | 0.0113 0.0165 −0.0000 | 0.61 | 2.079 | 11 |
| 48 | Cl 31 | 0.0000 0.0021 0.0199 | 0.46 | 3.849 | 11 |
| 49 | Cl 33 | 0.0112 −0.0166 0.0000 | 1.60 | 7.937 | 11 |
| 50 | Cl 33 | 0.0113 0.0165 −0.0000 | 0.73 | 2.765 | 11 |
| 51 | Cl 33 | 0.0000 0.0021 0.0199 | 0.72 | 4.754 | 11 |
| 52 | Cl 35 | 0.0112 −0.0166 0.0000 | 1.53 | 6.969 | 11 |
| 53 | Cl 35 | 0.0113 0.0165 −0.0000 | 0.32 | 2.946 | 11 |
| 54 | Cl 35 | 0.0000 0.0021 0.0199 | 0.98 | 3.701 | 13 |
| 55 | Cl 37 | 0.0112 −0.0166 0.0000 | 0.99 | 3.877 | 11 |
| 56 | Cl 37 | 0.0113 0.0165 −0.0000 | 1.20 | 6.941 | 11 |
| 57 | Cl 37 | 0.0000 0.0021 0.0199 | 0.57 | 3.118 | 11 |
| 58 | Cl 39 | 0.0112 −0.0166 0.0000 | 0.81 | 3.699 | 11 |
| 59 | Cl 39 | 0.0113 0.0165 −0.0000 | 0.17 | 2.058 | 11 |
| 60 | Cl 39 | 0.0000 0.0021 0.0199 | 2.13 | 12.564 | 11 |
| 61 | Cl 41 | 0.0112 −0.0166 0.0000 | 1.22 | 7.259 | 11 |
| 62 | Cl 41 | 0.0113 0.0165 −0.0000 | 0.56 | 2.290 | 11 |
| 63 | Cl 41 | 0.0000 0.0021 0.0199 | 0.91 | 5.417 | 11 |
| 64 | Cl 43 | 0.0112 −0.0166 0.0000 | 1.25 | 7.259 | 11 |
| 65 | Cl 43 | 0.0113 0.0165 −0.0000 | 0.48 | 2.584 | 11 |
| 66 | Cl 43 | 0.0000 0.0021 0.0199 | 0.79 | 5.154 | 11 |
| 67 | Cl 45 | 0.0112 −0.0166 0.0000 | 2.36 | 10.137 | 11 |
| 68 | Cl 45 | 0.0113 0.0165 −0.0000 | 0.21 | 1.915 | 11 |
| 69 | Cl 45 | 0.0000 0.0021 0.0199 | 0.93 | 3.500 | 11 |
| 70 | Cl 47 | 0.0112 −0.0166 0.0000 | 1.00 | 4.539 | 11 |
| 71 | Cl 47 | 0.0113 0.0165 −0.0000 | 1.07 | 5.834 | 11 |
| 72 | Cl 47 | 0.0000 0.0021 0.0199 | 1.55 | 7.023 | 11 |
| 73 | Cl 49 | 0.0112 −0.0166 0.0000 | 0.88 | 5.828 | 11 |
| 74 | Cl 49 | 0.0113 0.0165 −0.0000 | 3.59 | 16.000 | 11 |
| 75 | Cl 49 | 0.0000 0.0021 0.0199 | 0.49 | 2.065 | 11 |
| 76 | Cl 51 | 0.0112 −0.0166 0.0000 | 1.23 | 5.507 | 11 |
| 77 | Cl 51 | 0.0113 0.0165 −0.0000 | 2.66 | 15.219 | 11 |
| 78 | Cl 51 | 0.0000 0.0021 0.0199 | 0.31 | 2.069 | 11 |
| 79 | Cl 53 | 0.0112 −0.0166 0.0000 | 1.60 | 8.123 | 11 |
| 80 | Cl 53 | 0.0113 0.0165 −0.0000 | 0.17 | 2.714 | 11 |
| 81 | Cl 53 | 0.0000 0.0021 0.0199 | 1.18 | 4.319 | 11 |
| 82 | Cl 55 | 0.0112 −0.0166 0.0000 | 1.39 | 7.520 | 11 |
| 83 | Cl 55 | 0.0113 0.0165 −0.0000 | 1.20 | 3.211 | 11 |
| 84 | Cl 55 | 0.0000 0.0021 0.0199 | 0.40 | 3.672 | 11 |
| 85 | Nb 57 | 0.0112 −0.0166 0.0000 | 3.41 | 17.410 | 11 |
| 86 | Nb 57 | 0.0113 0.0165 −0.0000 | 3.83 | 19.371 | 11 |
| 87 | Nb 57 | 0.0000 0.0021 0.0199 | 3.54 | 18.275 | 11 |
| 88 | Nb 59 | 0.0112 −0.0166 0.0000 | 3.87 | 17.081 | 11 |
| 89 | Nb 59 | 0.0113 0.0165 −0.0000 | 3.73 | 17.552 | 11 |
| 90 | Nb 59 | 0.0000 0.0021 0.0199 | 3.35 | 17.688 | 11 |
| 91 | Nb 61 | 0.0112 −0.0166 0.0000 | 4.15 | 20.980 | 11 |
| 92 | Nb 61 | 0.0113 0.0165 −0.0000 | 4.07 | 20.222 | 11 |
| 93 | Nb 61 | 0.0000 0.0021 0.0199 | 3.87 | 19.774 | 11 |
| 94 | Nb 63 | 0.0112 −0.0166 0.0000 | 3.63 | 17.883 | 13 |
| 95 | Nb 63 | 0.0113 0.0165 −0.0000 | 3.56 | 17.209 | 11 |
| 96 | Nb 63 | 0.0000 0.0021 0.0199 | 4.35 | 19.051 | 11 |
| 97 | Nb 65 | 0.0112 −0.0166 0.0000 | 4.06 | 20.365 | 11 |
| 98 | Nb 65 | 0.0113 0.0165 −0.0000 | 3.71 | 18.591 | 11 |
| 99 | Nb 65 | 0.0000 0.0021 0.0199 | 3.58 | 17.160 | 11 |
| 100 | Ag 67 | 0.0112 −0.0166 0.0000 | 0.96 | 3.494 | 11 |
| 101 | Ag 67 | 0.0113 0.0165 −0.0000 | 0.49 | 2.655 | 11 |
| 102 | Ag 67 | 0.0000 0.0021 0.0199 | 0.25 | 2.188 | 11 |
| 103 | Ag 69 | 0.0112 −0.0166 0.0000 | −0.11 | 2.096 | 11 |
| 104 | Ag 69 | 0.0113 0.0165 −0.0000 | 0.78 | 3.075 | 11 |
| 105 | Ag 69 | 0.0000 0.0021 0.0199 | 0.40 | 2.355 | 11 |
| 106 | Ag 71 | 0.0112 −0.0166 0.0000 | 0.48 | 3.043 | 11 |
| 107 | Ag 71 | 0.0113 0.0165 −0.0000 | 0.61 | 3.102 | 11 |
| 108 | Ag 71 | 0.0000 0.0021 0.0199 | 0.61 | 2.307 | 11 |
| 109 | Cl 1 | −0.0112 0.0166 −0.0000 | 1.00 | 3.770 | 11 |
| 110 | Cl 1 | −0.0113 −0.0165 0.0000 | 0.18 | 2.084 | 11 |
| 111 | Cl 1 | −0.0000 −0.0021 −0.0199 | 1.96 | 10.937 | 11 |
| 112 | Cl 3 | −0.0112 0.0166 −0.0000 | 1.61 | 5.943 | 11 |
| 113 | Cl 3 | −0.0113 −0.0165 0.0000 | 1.35 | 8.625 | 11 |
| 114 | Cl 3 | −0.0000 −0.0021 −0.0199 | 0.29 | 2.118 | 11 |
| 115 | Cl 5 | −0.0112 0.0166 −0.0000 | 0.96 | 5.602 | 11 |
| 116 | Cl 5 | −0.0113 −0.0165 0.0000 | 3.03 | 13.681 | 11 |
| 117 | Cl 5 | −0.0000 −0.0021 −0.0199 | 0.48 | 1.948 | 11 |
| 118 | Cl 7 | −0.0112 0.0166 −0.0000 | 1.25 | 6.643 | 11 |
| 119 | Cl 7 | −0.0113 −0.0165 0.0000 | 0.82 | 2.861 | 11 |
| 120 | Cl 7 | −0.0000 −0.0021 −0.0199 | 0.60 | 5.182 | 11 |
| 121 | Cl 9 | −0.0112 0.0166 −0.0000 | 0.76 | 4.265 | 11 |
| 122 | Cl 9 | −0.0113 −0.0165 0.0000 | 1.21 | 4.724 | 11 |
| 123 | Cl 9 | −0.0000 −0.0021 −0.0199 | 1.82 | 8.034 | 11 |
| 124 | Cl 11 | −0.0112 0.0166 −0.0000 | 0.92 | 3.539 | 13 |
| 125 | Cl 11 | −0.0113 −0.0165 0.0000 | 0.49 | 3.384 | 11 |
| 126 | Cl 11 | −0.0000 −0.0021 −0.0199 | 1.47 | 7.985 | 11 |
| 127 | Cl 13 | −0.0112 0.0166 −0.0000 | 0.96 | 5.537 | 11 |
| 128 | Cl 13 | −0.0113 −0.0165 0.0000 | 3.38 | 15.589 | 11 |
| 129 | Cl 13 | −0.0000 −0.0021 −0.0199 | 0.31 | 1.617 | 11 |
| 130 | Cl 15 | −0.0112 0.0166 −0.0000 | 0.98 | 4.658 | 11 |
| 131 | Cl 15 | −0.0113 −0.0165 0.0000 | 1.20 | 6.479 | 11 |
| 132 | Cl 15 | −0.0000 −0.0021 −0.0199 | 1.44 | 6.573 | 11 |
| 133 | Cl 17 | −0.0112 0.0166 −0.0000 | 1.27 | 5.418 | 11 |
| 134 | Cl 17 | −0.0113 −0.0165 0.0000 | 3.20 | 17.470 | 11 |
| 135 | Cl 17 | −0.0000 −0.0021 −0.0199 | 0.30 | 1.697 | 11 |
| 136 | Cl 19 | −0.0112 0.0166 −0.0000 | 0.01 | 3.938 | 11 |
| 137 | Cl 19 | −0.0113 −0.0165 0.0000 | 1.01 | 2.062 | 11 |
| 138 | Cl 19 | −0.0000 −0.0021 −0.0199 | 1.99 | 8.681 | 11 |
| 139 | Cl 21 | −0.0112 0.0166 −0.0000 | 1.22 | 4.753 | 11 |
| 140 | Cl 21 | −0.0113 −0.0165 0.0000 | 1.38 | 8.260 | 11 |
| 141 | Cl 21 | −0.0000 −0.0021 −0.0199 | 0.33 | 2.534 | 11 |
| 142 | Cl 23 | −0.0112 0.0166 −0.0000 | 0.99 | 4.608 | 11 |
| 143 | Cl 23 | −0.0113 −0.0165 0.0000 | 0.24 | 2.087 | 11 |
| 144 | Cl 23 | −0.0000 −0.0021 −0.0199 | 2.23 | 10.661 | 11 |
| 145 | Cl 25 | −0.0112 0.0166 −0.0000 | 0.84 | 3.541 | 13 |
| 146 | Cl 25 | −0.0113 −0.0165 0.0000 | 0.37 | 1.822 | 11 |
| 147 | Cl 25 | −0.0000 −0.0021 −0.0199 | 2.39 | 13.354 | 11 |
| 148 | Cl 27 | −0.0112 0.0166 −0.0000 | 0.37 | 3.227 | 11 |
| 149 | Cl 27 | −0.0113 −0.0165 0.0000 | 0.66 | 2.954 | 11 |
| 150 | Cl 27 | −0.0000 −0.0021 −0.0199 | 2.44 | 11.165 | 11 |
| 151 | Cl 29 | −0.0112 0.0166 −0.0000 | 1.33 | 7.592 | 11 |
| 152 | Cl 29 | −0.0113 −0.0165 0.0000 | 0.46 | 2.501 | 11 |
| 153 | Cl 29 | −0.0000 −0.0021 −0.0199 | 0.81 | 5.058 | 11 |
| 154 | Cl 31 | −0.0112 0.0166 −0.0000 | 2.24 | 9.558 | 11 |
| 155 | Cl 31 | −0.0113 −0.0165 0.0000 | 0.21 | 2.040 | 11 |
| 156 | Cl 31 | −0.0000 −0.0021 −0.0199 | 1.07 | 3.861 | 11 |
| 157 | Cl 33 | −0.0112 0.0166 −0.0000 | 1.52 | 7.624 | 11 |
| 158 | Cl 33 | −0.0113 −0.0165 0.0000 | 0.39 | 2.843 | 11 |
| 159 | Cl 33 | −0.0000 −0.0021 −0.0199 | 1.16 | 4.653 | 11 |
| 160 | Cl 35 | −0.0112 0.0166 −0.0000 | 1.29 | 7.143 | 11 |
| 161 | Cl 35 | −0.0113 −0.0165 0.0000 | 0.86 | 2.958 | 11 |
| 162 | Cl 35 | −0.0000 −0.0021 −0.0199 | 0.53 | 3.830 | 11 |
| 163 | Cl 37 | −0.0112 0.0166 −0.0000 | 0.58 | 3.986 | 11 |
| 164 | Cl 37 | −0.0113 −0.0165 0.0000 | 1.50 | 6.595 | 11 |
| 165 | Cl 37 | −0.0000 −0.0021 −0.0199 | 0.67 | 3.088 | 11 |
| 166 | Cl 39 | −0.0112 0.0166 −0.0000 | 0.67 | 3.659 | 11 |
| 167 | Cl 39 | −0.0113 −0.0165 0.0000 | 0.65 | 2.062 | 11 |
| 168 | Cl 39 | −0.0000 −0.0021 −0.0199 | 2.71 | 11.649 | 11 |
| 169 | Cl 41 | −0.0112 0.0166 −0.0000 | 1.64 | 7.045 | 11 |
| 170 | Cl 41 | −0.0113 −0.0165 0.0000 | 0.35 | 2.256 | 11 |
| 171 | Cl 41 | −0.0000 −0.0021 −0.0199 | 1.23 | 5.264 | 11 |
| 172 | Cl 43 | −0.0112 0.0166 −0.0000 | 1.57 | 6.897 | 11 |
| 173 | Cl 43 | −0.0113 −0.0165 0.0000 | 0.58 | 2.673 | 11 |
| 174 | Cl 43 | −0.0000 −0.0021 −0.0199 | 1.25 | 5.042 | 11 |
| 175 | Cl 45 | −0.0112 0.0166 −0.0000 | 1.83 | 10.790 | 11 |
| 176 | Cl 45 | −0.0113 −0.0165 0.0000 | 0.55 | 1.912 | 11 |
| 177 | Cl 45 | −0.0000 −0.0021 −0.0199 | 0.51 | 3.655 | 11 |
| 178 | Cl 47 | −0.0112 0.0166 −0.0000 | 0.84 | 4.649 | 11 |
| 179 | Cl 47 | −0.0113 −0.0165 0.0000 | 1.19 | 5.436 | 11 |
| 180 | Cl 47 | −0.0000 −0.0021 −0.0199 | 1.34 | 7.418 | 11 |
| 181 | Cl 49 | −0.0112 0.0166 −0.0000 | 1.43 | 5.676 | 11 |
| 182 | Cl 49 | −0.0113 −0.0165 0.0000 | 3.09 | 17.366 | 11 |
| 183 | Cl 49 | −0.0000 −0.0021 −0.0199 | 0.33 | 1.956 | 11 |
| 184 | Cl 51 | −0.0112 0.0166 −0.0000 | 0.97 | 5.531 | 11 |
| 185 | Cl 51 | −0.0113 −0.0165 0.0000 | 3.19 | 14.060 | 11 |
| 186 | Cl 51 | −0.0000 −0.0021 −0.0199 | 0.51 | 2.015 | 11 |
| 187 | Cl 53 | −0.0112 0.0166 −0.0000 | 1.70 | 8.386 | 11 |
| 188 | Cl 53 | −0.0113 −0.0165 0.0000 | 0.91 | 2.695 | 11 |
| 189 | Cl 53 | −0.0000 −0.0021 −0.0199 | 0.56 | 4.391 | 11 |
| 190 | Cl 55 | −0.0112 0.0166 −0.0000 | 1.64 | 7.605 | 11 |
| 191 | Cl 55 | −0.0113 −0.0165 0.0000 | 0.09 | 3.252 | 11 |
| 192 | Cl 55 | −0.0000 −0.0021 −0.0199 | 1.07 | 3.677 | 11 |
| 193 | Nb 57 | −0.0112 0.0166 −0.0000 | 3.55 | 17.398 | 11 |
| 194 | Nb 57 | −0.0113 −0.0165 0.0000 | 3.67 | 18.157 | 11 |
| 195 | Nb 57 | −0.0000 −0.0021 −0.0199 | 3.72 | 18.069 | 11 |
| 196 | Nb 59 | −0.0112 0.0166 −0.0000 | 2.96 | 17.042 | 11 |
| 197 | Nb 59 | −0.0113 −0.0165 0.0000 | 3.44 | 18.305 | 11 |
| 198 | Nb 59 | −0.0000 −0.0021 −0.0199 | 3.84 | 18.264 | 11 |
| 199 | Nb 61 | −0.0112 0.0166 −0.0000 | 4.17 | 20.615 | 11 |
| 200 | Nb 61 | −0.0113 −0.0165 0.0000 | 3.72 | 18.726 | 11 |
| 201 | Nb 61 | −0.0000 −0.0021 −0.0199 | 3.90 | 19.095 | 11 |
| 202 | Nb 63 | −0.0112 0.0166 −0.0000 | 3.47 | 17.572 | 11 |
| 203 | Nb 63 | −0.0113 −0.0165 0.0000 | 3.50 | 18.156 | 11 |
| 204 | Nb 63 | −0.0000 −0.0021 −0.0199 | 3.25 | 18.933 | 11 |
| 205 | Nb 65 | −0.0112 0.0166 −0.0000 | 4.12 | 20.592 | 11 |
| 206 | Nb 65 | −0.0113 −0.0165 0.0000 | 3.98 | 19.903 | 13 |
| 207 | Nb 65 | −0.0000 −0.0021 −0.0199 | 3.36 | 17.496 | 13 |
| 208 | Ag 67 | −0.0112 0.0166 −0.0000 | 0.37 | 3.179 | 11 |
| 209 | Ag 67 | −0.0113 −0.0165 0.0000 | 0.59 | 2.777 | 11 |
| 210 | Ag 67 | −0.0000 −0.0021 −0.0199 | 0.65 | 2.295 | 11 |
| 211 | Ag 69 | −0.0112 0.0166 −0.0000 | 0.97 | 2.183 | 11 |
| 212 | Ag 69 | −0.0113 −0.0165 0.0000 | 0.44 | 3.000 | 11 |
| 213 | Ag 69 | −0.0000 −0.0021 −0.0199 | 0.58 | 2.392 | 13 |
| 214 | Ag 71 | −0.0112 0.0166 −0.0000 | 0.68 | 2.792 | 11 |
| 215 | Ag 71 | −0.0113 −0.0165 0.0000 | 0.62 | 3.042 | 11 |
| 216 | Ag 71 | −0.0000 −0.0021 −0.0199 | 0.34 | 2.427 | 13 |

## The run that the report quotes

```
DAV:   5    -0.794448906412E+03   -0.53828E-02   -0.41238E-02  4232   0.599E-01    0.235E+00
DAV:   6    -0.794450710978E+03   -0.18046E-02   -0.10549E-02  4656   0.252E-01    0.815E-01
DAV:   7    -0.794450418976E+03    0.29200E-03   -0.14274E-03  4544   0.169E-01    0.104E+00
DAV:   8    -0.794450235740E+03    0.18324E-03   -0.69861E-04  4600   0.864E-02    0.367E-01
DAV:   9    -0.794450211268E+03    0.24472E-04   -0.26558E-04  4136   0.332E-02    0.830E-02
DAV:  10    -0.794450211083E+03    0.18479E-06   -0.76426E-05  4456   0.192E-02    0.916E-02
DAV:  11    -0.794450209669E+03    0.14143E-05   -0.43407E-06  2240   0.996E-03
   1 F= -.79445021E+03 E0= -.79445021E+03  d E =-.123731E-26
```

```
  FREE ENERGIE OF THE ION-ELECTRON SYSTEM (eV)
  ---------------------------------------------------
  free  energy   TOTEN  =      -794.45020967 eV

  energy  without entropy=     -794.45020967  energy(sigma->0) =     -794.45020967
 POSITION                                       TOTAL-FORCE (eV/Angst)
 -----------------------------------------------------------------------------------
      4.65876      5.27024      6.86253         0.001763     -0.013304     -0.014588
      4.62579     -4.02881      6.88413         0.000823     -0.013725     -0.010524
      3.15576      2.49639      1.24337         0.003940     -0.019228     -0.005070
      9.46367      2.50496      1.24213         0.001595     -0.022734     -0.005531
      7.84595     -1.94043      1.34356         0.002913      0.008289      0.002630
      1.53804     -1.94900      1.34480         0.002452      0.007001      0.004645
     10.55855     -0.38969      2.54034         0.009376      0.008565     -0.022244
      4.25063     -0.39826      2.54157         0.006991      0.009571     -0.023515
      6.78799     -4.84699      2.79276         0.009672      0.010451      0.005754
      6.82096      4.45207      2.77116         0.011594      0.009355     -0.000970
      1.21504      0.74972      3.29284         0.001764     -0.012896     -0.007288
      7.52295      0.75829      3.29160         0.001699     -0.013034     -0.007427
      4.67567      1.93120     11.60675        -0.003504      0.000400      0.001640
     10.98359      1.93977     11.60552         0.003195      0.011110     -0.001288
      6.60765     -2.93831     11.68085        -0.002657     -0.002713      0.009742
      6.64061      6.36075     11.65925        -0.028228     -0.015219      0.054743
      6.67092     -0.17575     13.67433        -0.003844     -0.015191      0.000228
      6.70389      9.12330     13.65273        -0.005190     -0.016088      0.019405
      9.89671     -0.58055      6.14942        -0.006400      0.040558      0.002068
      3.58880     -0.58912      6.15066        -0.006235      0.040866      0.003149
      3.29042      2.03632      8.19580         0.000526     -0.015311     -0.008471
      9.59834      2.04488      8.19456         0.000791     -0.014236     -0.008071
      7.80903      0.27204     10.24759        -0.004445     -0.007490      0.004698
      1.50112      0.26348     10.24883        -0.003364     -0.007671      0.003147
      4.59667      5.67970      0.13613        -0.096272      0.021560      0.199089
      4.56371     -3.61936      0.15773         0.003619     -0.003253     -0.007186
      6.80847     -5.51053      9.52067        -0.007845      0.010412      0.008458
      6.84144      3.78853      9.49907        -0.006721      0.007008      0.004331
      7.55147     -5.98006     12.65505        -0.007731      0.004598     -0.009138
      7.58443      3.31899     12.63345        -0.002263     -0.003444     -0.005379
      3.88396      4.97428     10.44043         0.002020     -0.019203      0.017156
      3.85100     -4.32478     10.46203         0.006153     -0.015137      0.018652
      3.76996      5.62528      3.63859        -0.014424     -0.002825      0.007775
      3.73700     -3.67378      3.66019        -0.011005     -0.003782      0.010357
      7.56448     -5.18021      5.99881         0.005980      0.013431     -0.014121
      7.59745      4.11885      5.97721         0.004251      0.014944     -0.016982
      4.86799      2.65175      4.75479        -0.000871      0.013766     -0.001681
      4.83503     -6.64731      4.77639        -0.001590      0.012148     -0.000719
      9.80956      1.45643     14.93410         0.007573      0.009110      0.016641
      3.50164      1.44786     14.93534         0.006076      0.009682      0.019216
      6.73895     -8.32265      0.12382         0.006420     -0.009985      0.009593
      6.77191      0.97641      0.10222         0.005449     -0.009309      0.008913
     10.06186     -1.57556     12.70605         0.094011     -0.029088      0.076254
      3.75394     -1.58413     12.70728         0.011089     -0.005501      0.014176
      7.46534     -3.24428     14.85052        -0.003708      0.012456     -0.010909
      7.49830      6.05478     14.82892         0.041337     -0.012408      0.019205
      4.70572      4.68405     13.67141         0.000691      0.020520      0.013877
      4.67276     -4.61501     13.69301        -0.000770      0.007074     -0.003355
      6.60451     -2.17720      4.78715        -0.002068     -0.017955     -0.002028
      6.63747      7.12186      4.76555        -0.002479     -0.018910     -0.002637
      7.97702     -2.43590      8.26038         0.008436      0.012859      0.003260
      8.00998      6.86316      8.23878         0.010161      0.016155      0.003362
     10.86109     -0.94390      9.32559         0.012594      0.011383     -0.020200
      4.55317     -0.95247      9.32682         0.018708      0.009548     -0.016965
      6.95246      0.45939      6.97986        -0.021062     -0.020020      0.016799
      0.64454      0.45082      6.98109        -0.020963     -0.020191      0.017499
      5.67502      5.07950      4.77238         0.004250     -0.003895      0.029599
      5.64206     -4.21956      4.79398         0.002776     -0.002601      0.013579
      2.43586      0.15894      1.20162        -0.026889      0.011064      0.007487
      8.74377      0.16751      1.20038        -0.030993      0.013178      0.009917
      5.68344      7.12962     13.89611        -0.021322     -0.010167     -0.393757
      5.65045     -2.17150     13.89781        -0.000603      0.000016     -0.010876
      8.91153     -0.34900      8.30575        -0.000774     -0.003726     -0.012924
      2.60362     -0.35757      8.30699        -0.010565     -0.003738     -0.016317
      5.67338      3.95500     11.49591         0.020561      0.061721     -0.015915
      5.64042     -5.34406     11.51751        -0.000380     -0.000348     -0.013002
      5.67652      2.59037      7.49587        -0.010312      0.009351      0.012777
      5.64355     -6.70868      7.51747        -0.010528      0.009159      0.010824
      2.43465      1.86928      5.24227         0.016119     -0.021630      0.009239
      8.74257      1.87785      5.24103         0.016574     -0.021666      0.009400
      5.58676      2.34944      1.96984         0.005705     -0.007178     -0.003955
      5.55380     -6.94962      1.99144         0.006361     -0.002510     -0.006250
 -----------------------------------------------------------------------------------
    total drift:                                0.006491     -0.006884      0.002728
```

## Frequencies at the wave vectors that the supercell holds, in THz

(0.500, 0.500, 0.000): 0.60 0.83 0.87 0.92 0.98 1.01 1.08 1.14 1.20 1.21 1.29 1.35 1.36 1.39 1.44 1.44 1.55 1.56 1.61 1.68 1.73 1.79 1.89 1.92 1.99 2.07 2.12 2.15 2.19 2.31 2.37 2.42 2.53 2.65 2.79 2.87 2.93 2.97 3.06 3.18 3.26 3.29 3.43 3.52 3.70 3.74 3.78 3.82 3.92 4.00 4.08 4.23 4.27 4.50 4.64 4.66 4.68 4.73 4.78 4.84 4.90 4.97 5.00 5.09 5.13 5.28 5.36 5.41 5.47 5.60 5.77 5.82 5.89 6.00 6.21 6.25 6.36 6.46 6.63 6.83 7.10 7.46 7.56 7.66 7.79 7.97 8.13 8.20 9.49 9.77 9.88 10.17 10.58 10.66 10.86 10.94 11.14 11.36 11.41 11.57 11.64 11.75 11.81 12.00 12.23 12.39 12.45 12.71

Further known sources of error: the phonons' missing dipole–dipole term.
